# A search for the first decomposition for F2-2: YbUCr2Se6

Its self-consistent runs, the preliminary ones and those for corrections included. Energies and band edges depend on the program, functional, cutoff and k-points. VASP's pressures are less well converged than its energies
| Program | Functional | Cutoff (eV) | Cell | Å³/atom | k-points | Energy (eV) | Pressure (GPa) | Largest force (eV/Å) |
| --- | --- | --- | --- | --- | --- | --- | --- | --- |
| VASP | r2scan+rvv10 (spin) | 500 | Cr4Se6 | 20.448 | 5 | −159.15712 |  | 0.0260 |
| VASP | r2scan+rvv10 (spin) | 600 | Cr4Se6 | 20.152 | 10 | −159.24291 | 0.026 | 0.0218 |
| VASP | r2scan+rvv10 | 500 | Cr4Se6 | 20.152 | 23 | −151.34299 |  | 0.2298 |
| VASP | r2scan+rvv10 (spin) | 500 | Cr4Se6 | 20.152 | 23 | −159.18014 |  | 0.0368 |
| VASP | r2scan+rvv10 (spin) | 500 | Cr4Se6 | 20.152 | 23 | −159.08318 |  | 0.4838 |
| VASP | r2scan+rvv10 (spin) | 500 | Cr4Se6 | 20.152 | 23 | −159.10933 |  | 0.0883 |
| VASP | r2scan+rvv10 (spin) | 500 | Cr4Se6 | 20.152 | 23 | −159.09112 |  | 0.4607 |
| VASP | r2scan+rvv10 (spin) | 500 | Cr8Se12 | 20.152 | 36 | −318.13685 |  | 0.1858 |
| VASP | r2scan+rvv10 (spin) | 500 | Cr4Se6 | 20.152 | 24 | −159.17714 |  | 0.0370 |
| VASP | r2scan+rvv10 (spin) | 500 | Cr8Se12 | 20.152 | 36 | −318.04771 |  | 0.1329 |
| VASP | r2scan+rvv10 (spin) | 600 | Cr4Se6 | 20.152 | 43 | −159.24755 | 0.060 | 0.0257 |
| VASP | r2scan+rvv10 (spin) | 500 | Yb3Se4 | 27.152 | 12 | −175.20231 |  | 0.0594 |
| VASP | r2scan+rvv10 (spin) | 600 | Yb3Se4 | 26.751 | 19 | −175.27161 | −0.081 | 0.0187 |
| VASP | r2scan+rvv10 | 500 | Yb3Se4 | 26.751 | 42 | −174.81284 |  | 0.1066 |
| VASP | r2scan+rvv10 (spin) | 500 | Yb3Se4 | 26.751 | 42 | −175.20474 |  | 0.0196 |
| VASP | r2scan+rvv10 (spin) | 500 | Yb3Se4 | 26.751 | 42 | −175.19433 |  | 0.0412 |
| VASP | r2scan+rvv10 (spin) | 500 | Yb3Se4 | 26.751 | 42 | −175.19551 |  | 0.0800 |
| VASP | r2scan+rvv10 (spin) | 500 | Yb6Se8 | 26.751 | 36 | −350.39782 |  | 0.0248 |
| VASP | r2scan+rvv10 (spin) | 500 | Yb6Se8 | 26.751 | 21 | −350.38234 |  | 0.1099 |
| VASP | r2scan+rvv10 (spin) | 500 | Yb6Se8 | 26.751 | 21 | −350.38578 |  | 0.0526 |
| VASP | r2scan+rvv10 (spin) | 600 | Yb3Se4 | 26.751 | 80 | −175.27082 | 0.611 | 0.0190 |
| VASP | r2scan+rvv10 (spin) | 500 | U2Cr2Se6 | 22.443 | 11 | −290.08552 |  | 0.0597 |
| VASP | r2scan+rvv10 (spin) | 600 | U2Cr2Se6 | 21.978 | 15 | −289.79633 | 0.001 | 0.0112 |
| VASP | r2scan+rvv10 (spin) | 500 | U2Cr2Se6 | 21.978 | 28 | −290.00997 |  | 0.2441 |
| VASP | r2scan+rvv10 (spin) | 500 | U2Cr2Se6 | 21.978 | 28 | −290.21746 |  | 0.0943 |
| VASP | r2scan+rvv10 (spin) | 500 | U4Cr4Se12 | 21.978 | 28 | −579.79492 |  | 0.1673 |
| VASP | r2scan+rvv10 (spin) | 500 | U2Cr2Se6 | 21.978 | 34 | −290.21905 |  | 0.0920 |
| VASP | r2scan+rvv10 (spin) | 500 | U2Cr2Se6 | 21.978 | 28 | −289.89460 |  | 0.3716 |
| VASP | r2scan+rvv10 (spin) | 500 | U4Cr4Se12 | 21.978 | 28 | −579.88912 |  | 0.2304 |
| VASP | r2scan+rvv10 (spin) | 500 | U4Cr4Se12 | 21.978 | 18 | −580.02547 |  | 0.2422 |
| VASP | r2scan+rvv10 (spin) | 500 | U4Cr4Se12 | 21.978 | 18 | −579.84524 |  | 0.3871 |
| VASP | r2scan+rvv10 (spin) | 600 | U2Cr2Se6 | 21.978 | 52 | −289.79327 | 0.114 | 0.0056 |
| VASP | r2scan+rvv10 (spin) | 500 | Yb4U2Se8 | 23.997 | 6 | −439.23931 |  | 0.1601 |
| VASP | r2scan+rvv10 (spin) | 600 | Yb4U2Se8 | 23.778 | 6 | −439.37738 | 0.022 | 0.0132 |
| VASP | r2scan+rvv10 | 500 | Yb4U2Se8 | 23.778 | 13 | −436.22462 |  | 0.1936 |
| VASP | r2scan+rvv10 (spin) | 500 | Yb4U2Se8 | 23.778 | 13 | −439.26689 |  | 0.0139 |
| VASP | r2scan+rvv10 (spin) | 500 | Yb4U2Se8 | 23.778 | 13 | −439.21433 |  | 0.0039 |
| VASP | r2scan+rvv10 (spin) | 500 | Yb4U2Se8 | 23.774 | 8 | −439.32747 |  | 0.2358 |
| VASP | r2scan+rvv10 (spin) | 500 | Yb4U2Se8 | 23.778 | 6 | −439.26205 |  | 0.0155 |
| VASP | r2scan+rvv10 (spin) | 500 | Yb4U2Se8 | 23.774 | 8 | −439.35397 |  | 0.2091 |
| VASP | r2scan+rvv10 (spin) | 600 | Yb4U2Se8 | 23.774 | 42 | −439.47304 | 0.320 | 0.2055 |
| VASP | r2scan+rvv10 (spin) | 500 | Yb4U2Se8 | 23.774 | 20 | −439.35818 |  | 0.2094 |
| VASP | r2scan+rvv10 (spin) | 500 | Yb4U2Se8 | 23.774 | 20 | −439.30425 |  | 0.2255 |
| VASP | r2scan+rvv10 (spin) | 500 | Yb8U4Se16 | 23.774 | 34 | −878.57755 |  | 0.2478 |
| VASP | r2scan+rvv10 (spin) | 500 | Yb4U2Se8 | 23.774 | 31 | −439.35905 |  | 0.2099 |
| VASP | r2scan+rvv10 (spin) | 500 | Yb1Se1 | 24.492 | 10 | −53.38772 |  | 0.0000 |
| VASP | r2scan+rvv10 (spin) | 600 | Yb1Se1 | 24.190 | 20 | −53.41900 | −0.140 | 0.0000 |
| VASP | r2scan+rvv10 (spin) | 600 | Yb1Se1 | 24.142 | 20 | −53.41872 | −0.014 | 0.0000 |
| VASP | r2scan+rvv10 (spin) | 500 | Yb1Se1 | 24.190 | 35 | −53.39002 |  | 0.0000 |
| VASP | r2scan+rvv10 | 500 | Yb1Se1 | 24.190 | 35 | −53.39002 |  | 0.0000 |
| VASP | r2scan+rvv10 | 600 | Yb1Se1 | 24.190 | 84 | −53.41740 | −0.254 | 0.0000 |
| VASP | r2scan+rvv10 (spin) | 500 | Cr3Se4 | 20.056 | 15 | −111.80378 |  | 0.0661 |
| VASP | r2scan+rvv10 (spin) | 600 | Cr3Se4 | 19.742 | 22 | −111.87893 | −0.033 | 0.0049 |
| VASP | r2scan+rvv10 (spin) | 500 | Cr3Se4 | 19.742 | 58 | −111.50604 |  | 0.5004 |
| VASP | r2scan+rvv10 (spin) | 500 | Cr3Se4 | 19.742 | 58 | −111.82000 |  | 0.0512 |
| VASP | r2scan+rvv10 (spin) | 500 | Cr3Se4 | 19.742 | 58 | −111.64420 |  | 0.4924 |
| VASP | r2scan+rvv10 (spin) | 500 | Cr6Se8 | 19.742 | 36 | −223.50956 |  | 0.1307 |
| VASP | r2scan+rvv10 (spin) | 500 | Cr3Se4 | 19.742 | 72 | −111.82544 |  | 0.0588 |
| VASP | r2scan+rvv10 (spin) | 500 | Cr6Se8 | 19.742 | 36 | −223.25689 |  | 0.1930 |
| VASP | r2scan+rvv10 (spin) | 500 | Cr3Se4 | 19.742 | 72 | −111.82177 |  | 0.0481 |
| VASP | r2scan+rvv10 (spin) | 500 | Cr6Se8 | 19.742 | 62 | −223.08650 |  | 0.2190 |
| VASP | r2scan+rvv10 (spin) | 500 | Cr3Se4 | 19.742 | 69 | −111.82143 |  | 0.0422 |
| VASP | r2scan+rvv10 (spin) | 500 | Cr6Se8 | 19.742 | 33 | −223.12073 |  | 0.1627 |
| VASP | r2scan+rvv10 (spin) | 500 | Cr6Se8 | 19.742 | 50 | −223.25823 |  | 0.2776 |
| VASP | r2scan+rvv10 (spin) | 500 | Cr3Se4 | 19.742 | 60 | −111.82101 |  | 0.0624 |
| VASP | r2scan+rvv10 (spin) | 600 | Cr3Se4 | 19.742 | 112 | −111.87390 | 0.091 | 0.0544 |
